# Inelastic neutron scattering: Hg2Ge3Ru3Pb4F44, polymorph S150

The nominal charges in Hg2Ge3Ru3Pb4F44 are Hg +2, Ge +4, Ru +4, Pb +4 and F -1.

Inelastic neutron scattering of polymorph S150: peaks of a powder's coherent one-phonon spectrum at 20 K, from the learned potential's phonons, averaged over Q from 2 to 10 1/Å
A peak is a bin, 1.32 meV wide, that stands over three combined standard errors above the dip between it and any higher one. The search starts after the first bin that lies wholly above 0.1 THz, and at most the ten highest are listed. The spectrum is highest at 2.0 meV, with S = 0.3248 ±0.0078, but that bin doesn't pass this test, so the table omits it.
| Energy (meV) | THz | S (fm² per meV and atom) | Standard error of S over ten batches of directions |
| --- | --- | --- | --- |
| 16.5 | 3.99 | 0.0949 | ±0.0007 |
| 27.1 | 6.54 | 0.0892 | ±0.0007 |
| 29.7 | 7.18 | 0.0721 | ±0.0007 |
| 33.7 | 8.14 | 0.0538 | ±0.0005 |
| 41.6 | 10.05 | 0.0371 | ±0.0004 |
| 46.9 | 11.33 | 0.0196 | ±0.0004 |
| 58.7 | 14.20 | 0.0146 | ±0.0003 |
| 61.4 | 14.84 | 0.0168 | ±0.0002 |
| 66.7 | 16.12 | 0.0177 | ±0.0002 |
| 69.3 | 16.76 | 0.0158 | ±0.0002 |

Limits and warnings
The bars cover the sampling alone. Incoherent scattering, absorption, scattering by several phonons and the modes' widths are left out, as is which Q and E an instrument can reach.
For these phonons DFT's structure of S150 was relaxed afresh in the learned potential, which changed it by 2.4% in volume and up to 0.58 Å in an atom's place. The phonons are those of the result, which can differ from the search's structure too.
With the force constants interpolated between the supercell's own wave vectors, S150 has imaginary modes down to 0.27i THz, which are left out of any sum that meets them. At q = (1/8, 0, 1/2) in the conventional cell's reciprocal axes, interpolation gives 0.27i THz, and a supercell that holds that wave vector gives 0.42 THz. So that mode is an artefact of the interpolation.
In S150 64% of the rms force at 600 K isn't harmonic, so its values at that temperature and above are rough.
For Hg in S150 61% of the rms force isn't harmonic at 300 K, so that element's motion is rough from there.
No separate long-range electric term is added to the phonons, so the splitting of longitudinal from transverse optical modes is missing at Γ and rough near it.
Neutrons are strongly absorbed by natural Hg, and that absorption is left out.
The potential has no spins, and magnetic scattering is left out.

Wall time and hardware
The phonons, the pair distributions and the neutron spectra together, in the learned potential, for S150 (56 atoms in the cell): 49 s on one H100 and 20 CPU cores, both shared with up to five other calculations.
